# Excerpts of the magnetic runs: LaYb2Ge3F19 (part 1 of 3)

The nominal charges in LaYb2Ge3F19 are La +3, Yb +2, Ge +4 and F -1.

Starting structure, polymorph S16, as r²SCAN+rVV10 relaxed it
atoms  volume (Å³ an atom)
50     13.768

Our DFT code, linear response in r²SCAN+U, polymorph S16, in a first state, with U in = Yb 4.0 eV, cell repeated 1×1×1
Crystal: 50 atoms, lattice volume = 688.394 Å³
Yb (atom 46 and its equivalents): n₀ = 12.9787, χ₀ = -0.0099 eV⁻¹, χ = -0.0097 eV⁻¹, U = 1.694 eV
Yb (atom 47 and its equivalents): n₀ = 12.9815, χ₀ = -0.0095 eV⁻¹, χ = -0.0093 eV⁻¹, U = 1.850 eV

Mean energy of the shell's filled levels (eV), polymorph S16, and the U at which r²SCAN+U meets HSE06: U in + (HSE06 − at U in) / (at U in + 1 − at U in)
element  measured from                      HSE06  at U in  at U in + 1  U (eV)
Yb       the mean of the filled F p levels  0.272  -0.103   -0.651       3.32

Our DFT code, linear response in r²SCAN+U, polymorph S16, in the lowest state of the search below, with U in = Yb 3.32 eV, cell repeated 1×1×1
Crystal: 50 atoms, lattice volume = 688.394 Å³
Yb (atom 46 and its equivalents): n₀ = 12.9807, χ₀ = -0.0120 eV⁻¹, χ = -0.0119 eV⁻¹, U = 0.842 eV
Yb (atom 47 and its equivalents): n₀ = 12.9833, χ₀ = -0.0109 eV⁻¹, χ = -0.0108 eV⁻¹, U = 0.996 eV

Mean energy of the shell's filled levels (eV), polymorph S16, and the U at which r²SCAN+U meets HSE06: U in + (HSE06 − at U in) / (at U in + 1 − at U in)
element  measured from                      HSE06  at U in  at U in + 1  U (eV)
Yb       the mean of the filled F p levels  0.272  0.273    -0.283       3.32

U by element, polymorph S16. The U used comes from the state before the last search, as the mean over that element's sites, and the last column is how far it moves when recalculated in that search's lowest state
element  U used (eV)  from              change (eV)
Yb       3.32         matched to HSE06  0.0

Occupation-matrix control in r²SCAN+U, polymorph S16, Yb with 13 electrons: 12 of 12 starts converged (its two orbital bases give 11 distinct high-spin fillings), and the lowest 10 are listed.
  
start                                                                                     above lowest (eV an ion)  gap (eV)  moments (μB)
↑ z3 xz2 yz2 z(x2-y2) xyz x(x2-3y2) y(3x2-y2), ↓ z3 xz2 yz2 z(x2-y2) xyz x(x2-3y2)        0.0000                    1.86      Yb |m| 0.98 to 0.98
↑ z3 xz2 yz2 z(x2-y2) xyz x(x2-3y2) y(3x2-y2), ↓ z3 xz2 z(x2-y2) xyz x(x2-3y2) y(3x2-y2)  0.0000                    1.86      Yb |m| 0.98 to 0.98
↑ z3 xz2 yz2 z(x2-y2) xyz x(x2-3y2) y(3x2-y2), ↓ z3 yz2 z(x2-y2) xyz x(x2-3y2) y(3x2-y2)  0.0000                    1.86      Yb |m| 0.98 to 0.99
↑ x3 y3 z3 x(y2-z2) y(z2-x2) z(x2-y2) xyz, ↓ y3 z3 x(y2-z2) y(z2-x2) z(x2-y2) xyz         0.0000                    1.86      Yb |m| 0.98 to 0.98
↑ z3 xz2 yz2 z(x2-y2) xyz x(x2-3y2) y(3x2-y2), ↓ z3 xz2 yz2 z(x2-y2) xyz y(3x2-y2)        0.0000                    1.86      Yb |m| 0.98 to 0.98
↑ x3 y3 z3 x(y2-z2) y(z2-x2) z(x2-y2) xyz, ↓ x3 y3 z3 x(y2-z2) y(z2-x2) z(x2-y2) xyz      0.0000                    1.86      Yb |m| 0.98 to 0.98
↑ x3 y3 z3 x(y2-z2) y(z2-x2) z(x2-y2) xyz, ↓ x3 y3 z3 y(z2-x2) z(x2-y2) xyz               0.0039                    1.86      Yb |m| 0.98 to 0.99
↑ x3 y3 z3 x(y2-z2) y(z2-x2) z(x2-y2) xyz, ↓ x3 y3 z3 x(y2-z2) y(z2-x2) z(x2-y2)          0.0461                    1.87      Yb |m| 0.98 to 0.99
↑ x3 y3 z3 x(y2-z2) y(z2-x2) z(x2-y2) xyz, ↓ x3 y3 z3 x(y2-z2) y(z2-x2) xyz               0.0508                    1.82      Yb |m| 0.99 to 0.99
↑ x3 y3 z3 x(y2-z2) y(z2-x2) z(x2-y2) xyz, ↓ x3 y3 z3 x(y2-z2) z(x2-y2) xyz               0.0515                    1.85      Yb |m| 0.99 to 0.99

The routes to the ground state at that U, polymorph S16. Each is named for its start, which the run is free to leave. The fillings tried have the nominal charge's count of electrons, or one within an electron of it. Where none of them beat the state that the search began with, an element's lowest filling is that state's
route                          E (eV)         gap (eV)  moments (μB)
lowest of all                  -124397.52824  1.862     Yb +0.98,-0.98,+0.98,-0.98
each element's lowest filling  -124397.52769  1.858     Yb +0.99,+0.98,+0.99,+0.98
Our code's search              -124397.52824  1.862     Yb +0.98,-0.98,+0.98,-0.98
U-ramping                      not converged            none

Unlike fillings after relaxation of the cell and atoms in r²SCAN+U+D4, polymorph S16. The spin orders are calculated on filling 2
state      atoms  volume (Å³ an atom)  space group  E (eV)         gap (eV)  moments (μB)
filling 1  50     14.016               Pc           -124400.07914  1.93      Yb +0.99,+0.98,+0.99,+0.99
filling 2  50     14.017               Pc           -124400.0792   1.933     Yb +0.99,-0.98,-0.99,-0.99

The same in HSE06+D4, polymorph S16
state      E (eV)         gap (eV)  moments (μB)
filling 2  -124228.03218  3.983     Yb +0.99,-0.99,-0.99,-0.99
filling 1  -124228.03179  3.981     Yb +0.99,+0.99,+0.99,+0.99

The primitive cell to which the supercells and wavevectors below refer, and its spins, polymorph S16
a =   0.0001  -5.3793  -0.0000  (Å; length 5.379)
b =  -7.9033   0.0002  -0.0024  (Å; length 7.903)
c =   1.5246  -0.0000 -16.4843  (Å; length 16.555)
element  fractional position   moment (μB)
Yb       0.2466 0.0004 0.9072  +0.98
Yb       0.7441 0.2969 0.7991  -0.98
Yb       0.7526 0.0004 0.4071  -0.98
Yb       0.2551 0.2970 0.2991  -0.98

Collinear spin orders in r²SCAN+U, polymorph S16: the lowest 12 of 12, each against parallel spins in its own supercell (rows of the matrix on the primitive cell)
supercell    spins     above parallel (meV a primitive cell)  gap (eV)
100/020/001  udddduuu  -0.114                                 1.92
100/010/001  udud      -0.097                                 1.92
100/020/001  uduududd  -0.097                                 1.92
100/010/001  uddu      -0.095                                 1.93
100/011/002  uduududd  -0.087                                 1.93
101/010/002  uududdud  -0.054                                 1.93
101/010/002  uuuddddu  -0.044                                 1.93
100/020/001  uuuddddu  -0.008                                 1.92
100/020/001  uududdud  -0.005                                 1.92
100/010/001  uudd      0.001                                  1.92
100/011/002  uuuddddu  0.008                                  1.92
101/010/002  uuuudddd  0.056                                  1.93

The order that is called the lowest from here on, polymorph S16
udud in 100/010/001
It lies 0.017 meV a primitive cell above udddduuu in 100/020/001, and is taken because a near-tie goes to the earlier supercell in a fixed list, and to parallel spins.

Heisenberg fit, E = −Σ J s·s′ over pairs of unit spins within 7.0 Å, polymorph S16: 12 orders, rms energy 0.069 meV, rms miss of an order that is left out 0.034 meV
pair   distance (Å)  pairs a cell  J (meV)         error (meV)
Yb–Yb  4.08–4.09     4             -0.012          0.002
Yb–Yb  5.38–5.38     4             0.003           0.002
Yb–Yb  6.28–6.29     4             not determined
Yb–Yb  6.69–6.69     2             not determined

Our DFT code, HSE06, polymorph S16, the lowest order, run in supercell 100/010/001
Crystal: 50 atoms, lattice volume = 700.836 Å³
Magnetization: 0.0000 μB (234.0000 up, 234.0000 down)
Absolute magnetization: 4.1059 μB (∫|ρ↑−ρ↓|, with the PAW one-centre terms)
E sigma→0 (E₀):  -124222.610735 eV

Our DFT code, HSE06, polymorph S16, a rival (uddu in 100/010/001), run in supercell 100/010/001
Crystal: 50 atoms, lattice volume = 700.836 Å³
Magnetization: 0.0000 μB (234.0000 up, 234.0000 down)
Absolute magnetization: 4.1060 μB (∫|ρ↑−ρ↓|, with the PAW one-centre terms)
E sigma→0 (E₀):  -124222.610735 eV

That rival above the lowest order, polymorph S16. It is the closest among the orders that fit one supercell with the lowest, kept their moments before the hybrid and differ from it in the fitted pairs' alignments. The hybrid's difference is rounded to a hundredth of a meV
functional  meV a primitive cell
r²SCAN+U    0.003
HSE06       0.000
other orders that lie below that rival in r²SCAN+U and weren't run in HSE06: 2, the nearest within 0.000 meV of the lowest

No Monte Carlo for polymorph S16, as the fit doesn't determine the couplings: the orders' rms energy is under a tenth of a meV
range of the orders' energies, a spin, over k_B (K): 0.492

The lowest order after its own relaxation in r²SCAN+U+D4, polymorph S16
state         atoms  volume (Å³ an atom)  space group  E (eV)         gap (eV)  moments (μB)
lowest order  50     14.017               Pc           -124400.07925  1.932     Yb +0.99,-0.98,+0.99,-0.98



Our DFT code, the lowest of the runs with spin–orbit coupling, polymorph S16. Fully relativistic potentials give this energy a zero of its own.
  R²SCAN+U gives a shell that isn't half full too little orbital moment, in an f shell by several times, so its orbital and total
  moments here are unreliable
Magnetization: |M| = 1.8338 μB,  M = (-0.0016, -1.2973, -1.2962) μB
E sigma→0 (E₀):  -124256.375705 eV
--- Hubbard shell moments (per corrected site; Tr N in electrons; μ in μ_B) ---
  shell 0 (Yb): Tr N=12.9806  μ_S=(-0.0007, +0.6300, +0.6294)  μ_L=(-0.0026, +0.4175, +0.4190)  μ=(-0.0033, +1.0475, +1.0484)
  shell 1 (Yb): Tr N=12.9828  μ_S=(-0.0007, -0.6299, -0.6295)  μ_L=(-0.0182, -0.4232, -0.4149)  μ=(-0.0189, -1.0532, -1.0444)
  shell 2 (Yb): Tr N=12.9806  μ_S=(-0.0005, -0.6312, -0.6305)  μ_L=(-0.0105, -0.4290, -0.4318)  μ=(-0.0110, -1.0602, -1.0623)
  shell 3 (Yb): Tr N=12.9828  μ_S=(+0.0005, -0.6299, -0.6296)  μ_L=(-0.0143, -0.4188, -0.4110)  μ=(-0.0138, -1.0486, -1.0406)

Our DFT code, high-frequency dielectric response in HSE06, polymorph S16
The run gave no tensor, so it sets no share of exact exchange, and the final method is HSE06+D4.

On the structure relaxed in HSE06+D4, polymorph S16 (50 atoms, Pc, 14.239 Å³ an atom). The gaps are between the points of a coarse k-mesh, and so are upper limits
method and order          E (eV)         gap (eV)  net moment (μB)  moments (μB)
HSE06+D4, lowest order    -124228.07662  3.957     0.0              Yb +0.99,-0.99,+0.99,-0.99
HSE06+D4, parallel spins  -124228.07651  3.952     4.0              Yb +0.99,+0.99,+0.99,+0.99

The lowest order's own cell after that relaxation, and its moments over 0.3 μB, polymorph S16
a =   0.0000  -5.3994   0.0000  (Å; length 5.399)
b =  -7.9569   0.0000  -0.0209  (Å; length 7.957)
c =   1.4964   0.0001 -16.5673  (Å; length 16.635)
element  fractional position   moment (μB)
Yb       0.2465 0.9983 0.9062  +0.99
Yb       0.7442 0.2975 0.7994  -0.99
Yb       0.7527 0.9983 0.4062  +0.99
Yb       0.2550 0.2976 0.2994  -0.99

Starting structure, polymorph S31, as r²SCAN+rVV10 relaxed it
atoms  volume (Å³ an atom)
25     13.635

Our DFT code, linear response in r²SCAN+U, polymorph S31, in a first state, with U in = Yb 4.0 eV, cell repeated 2×1×1
Crystal: 50 atoms, lattice volume = 681.733 Å³
The response gave no U.

Mean energy of the shell's filled levels (eV), polymorph S31, and the U at which r²SCAN+U meets HSE06: U in + (HSE06 − at U in) / (at U in + 1 − at U in)
element  measured from                      HSE06  at U in  at U in + 1  U (eV)
Yb       the mean of the filled F p levels  0.243  -0.134   -0.685       3.32

Our DFT code, linear response in r²SCAN+U, polymorph S31, in the lowest state of the search below, with U in = Yb 3.32 eV, cell repeated 2×1×1
Crystal: 50 atoms, lattice volume = 681.733 Å³
Yb (atom 23 and its equivalents): n₀ = 12.9841, χ₀ = -0.0114 eV⁻¹, χ = -0.0113 eV⁻¹, U = 0.798 eV
Yb (atom 24 and its equivalents): n₀ = 12.9808, χ₀ = -0.0120 eV⁻¹, χ = -0.0119 eV⁻¹, U = 0.812 eV

Mean energy of the shell's filled levels (eV), polymorph S31, and the U at which r²SCAN+U meets HSE06: U in + (HSE06 − at U in) / (at U in + 1 − at U in)
element  measured from                      HSE06  at U in  at U in + 1  U (eV)
Yb       the mean of the filled F p levels  0.243  0.245    -0.308       3.32

U by element, polymorph S31. The U used comes from the state before the last search, as the mean over that element's sites, and the last column is how far it moves when recalculated in that search's lowest state
element  U used (eV)  from              change (eV)
Yb       3.32         matched to HSE06  0.0

Occupation-matrix control in r²SCAN+U, polymorph S31, Yb with 13 electrons: 12 of 12 starts converged (its two orbital bases give 11 distinct high-spin fillings), and the lowest 10 are listed.
  
start                                                                                     above lowest (eV an ion)  gap (eV)  moments (μB)
↑ x3 y3 z3 x(y2-z2) y(z2-x2) z(x2-y2) xyz, ↓ x3 y3 z3 x(y2-z2) z(x2-y2) xyz               0.0000                    1.82      Yb +0.98,+0.98
↑ z3 xz2 yz2 z(x2-y2) xyz x(x2-3y2) y(3x2-y2), ↓ z3 xz2 z(x2-y2) xyz x(x2-3y2) y(3x2-y2)  0.0000                    1.82      Yb +0.98,-0.98
↑ z3 xz2 yz2 z(x2-y2) xyz x(x2-3y2) y(3x2-y2), ↓ z3 xz2 yz2 z(x2-y2) xyz x(x2-3y2)        0.0000                    1.82      Yb +0.98,+0.98
↑ x3 y3 z3 x(y2-z2) y(z2-x2) z(x2-y2) xyz, ↓ x3 z3 x(y2-z2) y(z2-x2) z(x2-y2) xyz         0.0000                    1.82      Yb +0.98,-0.98
↑ z3 xz2 yz2 z(x2-y2) xyz x(x2-3y2) y(3x2-y2), ↓ z3 yz2 z(x2-y2) xyz x(x2-3y2) y(3x2-y2)  0.0000                    1.82      Yb +0.98,-0.98
↑ x3 y3 z3 x(y2-z2) y(z2-x2) z(x2-y2) xyz, ↓ x3 y3 z3 y(z2-x2) z(x2-y2) xyz               0.0000                    1.82      Yb +0.98,-0.98
↑ x3 y3 z3 x(y2-z2) y(z2-x2) z(x2-y2) xyz, ↓ x3 y3 z3 x(y2-z2) y(z2-x2) z(x2-y2)          0.0004                    1.82      Yb +0.98,+0.98
↑ x3 y3 z3 x(y2-z2) y(z2-x2) z(x2-y2) xyz, ↓ x3 y3 z3 x(y2-z2) y(z2-x2) xyz               0.0458                    1.78      Yb +0.99,+0.99
↑ x3 y3 z3 x(y2-z2) y(z2-x2) z(x2-y2) xyz, ↓ x3 y3 x(y2-z2) y(z2-x2) z(x2-y2) xyz         0.1990                    1.53      Yb +0.99,+0.99
↑ x3 y3 z3 x(y2-z2) y(z2-x2) z(x2-y2) xyz, ↓ y3 z3 x(y2-z2) y(z2-x2) z(x2-y2) xyz         0.2262                    1.48      Yb +0.99,+0.99

The routes to the ground state at that U, polymorph S31. Each is named for its start, which the run is free to leave. The fillings tried have the nominal charge's count of electrons, or one within an electron of it. Where none of them beat the state that the search began with, an element's lowest filling is that state's
route                          E (eV)         gap (eV)  moments (μB)
lowest of all                  -62198.73762   1.823     Yb +0.98,-0.98
each element's lowest filling  -62198.73685   1.82      Yb +0.98,+0.98
Our code's search              -62198.73762   1.823     Yb +0.98,-0.98
U-ramping                      not converged            none

Unlike fillings after relaxation of the cell and atoms in r²SCAN+U+D4, polymorph S31. The spin orders are calculated on filling 2
state      atoms  volume (Å³ an atom)  space group  E (eV)        gap (eV)  moments (μB)
filling 1  25     13.798               P1           -62200.01511  1.889     Yb +0.98,+0.98
filling 2  25     13.802               P1           -62200.01536  1.895     Yb +0.98,+0.98

The primitive cell to which the supercells and wavevectors below refer, and its spins, polymorph S31
a =   5.3027  -0.0023  -0.0169  (Å; length 5.303)
b =   0.1003   7.9635   0.0195  (Å; length 7.964)
c =   2.6110   0.5990   8.1641  (Å; length 8.592)
element  fractional position   moment (μB)
Yb       0.5599 0.5527 0.9129  +0.98
Yb       0.1781 0.2519 0.6973  +0.98

Collinear spin orders in r²SCAN+U, polymorph S31: the lowest 14 of 16, each against parallel spins in its own supercell (rows of the matrix on the primitive cell)
supercell    spins   above parallel (meV a primitive cell)  gap (eV)
110/020/001  uudd    -0.069                                 1.89
200/010/001  uudd    -0.068                                 1.89
101/010/002  uudd    -0.067                                 1.89
101/011/002  uudd    -0.067                                 1.89
100/020/001  uddu    -0.064                                 1.89
100/011/002  uddu    -0.064                                 1.89
100/010/003  ududdu  -0.064                                 1.89
100/010/001  ud      -0.063                                 1.89
100/010/002  uddu    -0.063                                 1.89
100/011/002  uudd    -0.001                                 1.88
100/020/001  uudd    -0.001                                 1.88
100/010/002  uudd    0.001                                  1.88
101/010/002  uddu    0.002                                  1.89
101/011/002  uddu    0.003                                  1.89

The order that is called the lowest from here on, polymorph S31
ud in 100/010/001
It lies 0.006 meV a primitive cell above uudd in 110/020/001, and is taken because a near-tie goes to the earlier supercell in a fixed list, and to parallel spins.

Heisenberg fit, E = −Σ J s·s′ over pairs of unit spins within 7.0 Å, polymorph S31: 16 orders, rms energy 0.049 meV, rms miss of an order that is left out 0.001 meV
pair   distance (Å)  pairs a cell  J (meV)  error (meV)
Yb–Yb  4.04–4.04     1             0.002    0.000
Yb–Yb  4.09–4.09     1             -0.034   0.000
Yb–Yb  5.30–5.30     2             -0.000   0.000
Yb–Yb  6.24–6.24     1             -0.000   0.000
Yb–Yb  6.36–6.36     1             -0.000   0.000
Yb–Yb  6.69–6.69     1             0.000    0.000

Our DFT code, HSE06, polymorph S31, the lowest order, run in supercell 100/010/002
Crystal: 50 atoms, lattice volume = 690.095 Å³
Magnetization: 0.0000 μB (234.0000 up, 234.0000 down)
Absolute magnetization: 4.1066 μB (∫|ρ↑−ρ↓|, with the PAW one-centre terms)
E sigma→0 (E₀):  -124222.444580 eV

Our DFT code, HSE06, polymorph S31, a rival (uddu in 100/010/002), run in supercell 100/010/002
Crystal: 50 atoms, lattice volume = 690.095 Å³
Magnetization: 0.0000 μB (234.0000 up, 234.0000 down)
Absolute magnetization: 4.1066 μB (∫|ρ↑−ρ↓|, with the PAW one-centre terms)
E sigma→0 (E₀):  -124222.444581 eV

That rival above the lowest order, polymorph S31. It is the closest among the orders that fit one supercell with the lowest, kept their moments before the hybrid and differ from it in the fitted pairs' alignments. The hybrid's difference is rounded to a hundredth of a meV
functional  meV a primitive cell
r²SCAN+U    0.000
HSE06       -0.000
other orders that lie below that rival in r²SCAN+U and weren't run in HSE06: 7, the nearest within 0.001 meV of the lowest

No Monte Carlo for polymorph S31, as the fit doesn't determine the couplings: the orders' rms energy is under a tenth of a meV
range of the orders' energies, a spin, over k_B (K): 0.422

The lowest order after its own relaxation in r²SCAN+U+D4, polymorph S31
state         atoms  volume (Å³ an atom)  space group  E (eV)        gap (eV)  moments (μB)
lowest order  25     13.802               P1           -62200.01542  1.898     Yb +0.98,-0.98



Our DFT code, the lowest of the runs with spin–orbit coupling, polymorph S31. Fully relativistic potentials give this energy a zero of its own.
  R²SCAN+U gives a shell that isn't half full too little orbital moment, in an f shell by several times, so its orbital and total
  moments here are unreliable
Magnetization: |M| = 0.0025 μB,  M = (+0.0012, -0.0011, +0.0019) μB
E sigma→0 (E₀):  -62128.147235 eV
--- Hubbard shell moments (per corrected site; Tr N in electrons; μ in μ_B) ---
  shell 0 (Yb): Tr N=12.9834  μ_S=(+0.6298, -0.0003, +0.6298)  μ_L=(+0.4225, -0.0200, +0.4205)  μ=(+1.0524, -0.0203, +1.0502)
  shell 1 (Yb): Tr N=12.9809  μ_S=(-0.6299, -0.0006, -0.6292)  μ_L=(-0.4186, -0.0039, -0.4176)  μ=(-1.0485, -0.0045, -1.0468)

Our DFT code, high-frequency dielectric tensor by linear response in HSE06, polymorph S31, and the hybrid's share of exact exchange
  2.257   -0.008    0.004
 -0.007    2.263    0.005
  0.004    0.005    2.234
3 / trace = 3 / 6.754 = 0.444

On the structure relaxed in r2SCAN+EpsX+D4, polymorph S31 (25 atoms, P1, 13.706 Å³ an atom). The gaps are between the points of a coarse k-mesh, and so are upper limits
method and order                E (eV)        gap (eV)  net moment (μB)  moments (μB)
r2SCAN+EpsX+D4, lowest order    -62167.11573  9.138     0.0              Yb +1.00,-1.00
r2SCAN+EpsX+D4, parallel spins  -62167.11573  9.139     2.0              Yb +1.00,+1.00
HSE06+D4, lowest order          -62113.83198  3.894     0.0              Yb +0.99,-0.99

The lowest order's own cell after that relaxation, and its moments over 0.3 μB, polymorph S31
a =   5.2965  -0.0083  -0.0241  (Å; length 5.297)
b =   0.0911   7.8677   0.0484  (Å; length 7.868)
c =   2.5963   0.6185   8.2146  (Å; length 8.637)
element  fractional position   moment (μB)
Yb       0.5624 0.5566 0.9157  +1.00
Yb       0.1778 0.2543 0.7011  -1.00

Starting structure, polymorph S42, from a relaxation in r²SCAN+rVV10 that didn't meet its tolerances
atoms  volume (Å³ an atom)
50     14.458

Our DFT code, linear response in r²SCAN+U, polymorph S42, in a first state, with U in = Yb 4.0 eV, cell repeated 1×1×1
Crystal: 50 atoms, lattice volume = 722.887 Å³
Yb (atom 46 and its equivalents): n₀ = 12.9812, χ₀ = -0.0097 eV⁻¹, χ = -0.0096 eV⁻¹, U = 1.575 eV
Yb (atom 47 and its equivalents): n₀ = 12.9794, χ₀ = -0.0084 eV⁻¹, χ = -0.0082 eV⁻¹, U = 2.993 eV
Yb (atom 48 and its equivalents): n₀ = 12.9834, χ₀ = -0.0106 eV⁻¹, χ = -0.0104 eV⁻¹, U = 1.239 eV
Yb (atom 49 and its equivalents): n₀ = 12.9801, χ₀ = -0.0088 eV⁻¹, χ = -0.0087 eV⁻¹, U = 2.379 eV

Mean energy of the shell's filled levels (eV), polymorph S42, and the U at which r²SCAN+U meets HSE06: U in + (HSE06 − at U in) / (at U in + 1 − at U in)
element  measured from                      HSE06  at U in  at U in + 1  U (eV)
Yb       the mean of the filled F p levels  0.185  -0.199   -0.746       3.3

Our DFT code, linear response in r²SCAN+U, polymorph S42, in the lowest state of the search below, with U in = Yb 3.3 eV, cell repeated 1×1×1
Crystal: 50 atoms, lattice volume = 722.887 Å³
Yb (atom 46 and its equivalents): n₀ = 12.9831, χ₀ = -0.0115 eV⁻¹, χ = -0.0114 eV⁻¹, U = 0.814 eV
Yb (atom 47 and its equivalents): n₀ = 12.9809, χ₀ = -0.0095 eV⁻¹, χ = -0.0093 eV⁻¹, U = 1.830 eV
Yb (atom 48 and its equivalents): n₀ = 12.9857, χ₀ = -0.0125 eV⁻¹, χ = -0.0123 eV⁻¹, U = 0.717 eV
Yb (atom 49 and its equivalents): n₀ = 12.9817, χ₀ = -0.0101 eV⁻¹, χ = -0.0099 eV⁻¹, U = 1.417 eV

Mean energy of the shell's filled levels (eV), polymorph S42, and the U at which r²SCAN+U meets HSE06: U in + (HSE06 − at U in) / (at U in + 1 − at U in)
element  measured from                      HSE06  at U in  at U in + 1  U (eV)
Yb       the mean of the filled F p levels  0.185  0.189    -0.363       3.31

U by element, polymorph S42. The U used comes from the state before the last search, as the mean over that element's sites, and the last column is how far it moves when recalculated in that search's lowest state
element  U used (eV)  from              change (eV)
Yb       3.3          matched to HSE06  0.01

Occupation-matrix control in r²SCAN+U, polymorph S42, Yb with 13 electrons: 11 of 12 starts converged (its two orbital bases give 11 distinct high-spin fillings), and the lowest 10 are listed.
  
start                                                                                     above lowest (eV an ion)  gap (eV)  moments (μB)
↑ z3 xz2 yz2 z(x2-y2) xyz x(x2-3y2) y(3x2-y2), ↓ z3 xz2 yz2 z(x2-y2) xyz y(3x2-y2)        0.0000                    1.62      Yb |m| 0.98 to 0.99
↑ x3 y3 z3 x(y2-z2) y(z2-x2) z(x2-y2) xyz, ↓ x3 y3 z3 x(y2-z2) y(z2-x2) z(x2-y2) xyz      0.0000                    1.62      Yb |m| 0.98 to 0.99
↑ x3 y3 z3 x(y2-z2) y(z2-x2) z(x2-y2) xyz, ↓ x3 y3 z3 x(y2-z2) y(z2-x2) z(x2-y2)          0.0310                    1.48      Yb |m| 0.98 to 0.99
↑ z3 xz2 yz2 z(x2-y2) xyz x(x2-3y2) y(3x2-y2), ↓ z3 yz2 z(x2-y2) xyz x(x2-3y2) y(3x2-y2)  0.0611                    1.50      Yb |m| 0.99 to 0.99
↑ x3 y3 z3 x(y2-z2) y(z2-x2) z(x2-y2) xyz, ↓ x3 y3 z3 y(z2-x2) z(x2-y2) xyz               0.0615                    1.50      Yb |m| 0.99 to 0.99
↑ x3 y3 z3 x(y2-z2) y(z2-x2) z(x2-y2) xyz, ↓ x3 y3 z3 x(y2-z2) y(z2-x2) xyz               0.0718                    1.52      Yb |m| 0.99 to 0.99
↑ z3 xz2 yz2 z(x2-y2) xyz x(x2-3y2) y(3x2-y2), ↓ z3 xz2 z(x2-y2) xyz x(x2-3y2) y(3x2-y2)  0.0721                    1.51      Yb |m| 0.99 to 0.99
↑ x3 y3 z3 x(y2-z2) y(z2-x2) z(x2-y2) xyz, ↓ x3 y3 z3 x(y2-z2) z(x2-y2) xyz               0.0723                    1.51      Yb |m| 0.99 to 0.99
↑ x3 y3 z3 x(y2-z2) y(z2-x2) z(x2-y2) xyz, ↓ y3 z3 x(y2-z2) y(z2-x2) z(x2-y2) xyz         0.1516                    1.34      Yb |m| 0.98 to 0.99
↑ x3 y3 z3 x(y2-z2) y(z2-x2) z(x2-y2) xyz, ↓ x3 z3 x(y2-z2) y(z2-x2) z(x2-y2) xyz         0.2152                    1.33      Yb |m| 0.98 to 0.99

The routes to the ground state at that U, polymorph S42. Each is named for its start, which the run is free to leave. The fillings tried have the nominal charge's count of electrons, or one within an electron of it. Where none of them beat the state that the search began with, an element's lowest filling is that state's
route                          E (eV)         gap (eV)  moments (μB)
lowest of all                  -124397.4443   1.62      Yb +0.98,-0.99,-0.98,+0.99
each element's lowest filling  -124397.44425  1.622     Yb +0.98,+0.99,+0.98,+0.99
Our code's search              -124397.4443   1.62      Yb +0.98,-0.99,-0.98,+0.99
U-ramping                      not converged            none

Unlike fillings after relaxation of the cell and atoms in r²SCAN+U+D4, polymorph S42. The spin orders are calculated on filling 1
state      atoms  volume (Å³ an atom)  space group  E (eV)         gap (eV)  moments (μB)
filling 1  50     14.773               P1           -124399.90949  1.706     Yb +0.98,+0.99,+0.98,+0.99
filling 2  50     14.773               P1           -124399.90947  1.706     Yb +0.98,+0.99,+0.98,+0.99

The primitive cell to which the supercells and wavevectors below refer, and its spins, polymorph S42
a =   5.2964  -0.0044   0.0026  (Å; length 5.296)
b =  -0.1225   8.3597  -0.0452  (Å; length 8.361)
c =  -0.1887  -0.6633  16.6867  (Å; length 16.701)
element  fractional position   moment (μB)
Yb       0.7955 0.0201 0.8755  +0.98
Yb       0.3046 0.3891 0.8191  +0.99
Yb       0.7840 0.5011 0.6415  +0.98
Yb       0.7919 0.6655 0.3068  +0.99


The order that is called the lowest from here on, polymorph S42
udud in 100/010/001


Our DFT code, HSE06, polymorph S42, the lowest order, run in supercell 100/010/001
Crystal: 50 atoms, lattice volume = 738.668 Å³
Magnetization: 0.0000 μB (234.0000 up, 234.0000 down)
Absolute magnetization: 4.1054 μB (∫|ρ↑−ρ↓|, with the PAW one-centre terms)
E sigma→0 (E₀):  -124222.954240 eV

Our DFT code, HSE06, polymorph S42, a rival (uduu in 100/010/001), run in supercell 100/010/001
Crystal: 50 atoms, lattice volume = 738.668 Å³
Magnetization: 2.0000 μB (235.0000 up, 233.0000 down)
Absolute magnetization: 4.1054 μB (∫|ρ↑−ρ↓|, with the PAW one-centre terms)
E sigma→0 (E₀):  -124222.954241 eV

That rival above the lowest order, polymorph S42. It is the closest among the orders that fit one supercell with the lowest, kept their moments before the hybrid and differ from it in the fitted pairs' alignments. The hybrid's difference is rounded to a hundredth of a meV
functional  meV a primitive cell
r²SCAN+U    0.001
HSE06       -0.000

No Monte Carlo for polymorph S42, as the fit doesn't determine the couplings: it misses an order that is left out by over two fifths of the rms energy
range of the orders' energies, a spin, over k_B (K): 3

The lowest order after its own relaxation in r²SCAN+U+D4, polymorph S42
state         atoms  volume (Å³ an atom)  space group  E (eV)         gap (eV)  moments (μB)
lowest order  50     14.773               P1           -124399.90953  1.707     Yb +0.98,-0.99,+0.98,-0.99



Our DFT code, the lowest of the runs with spin–orbit coupling, polymorph S42. Fully relativistic potentials give this energy a zero of its own.
  R²SCAN+U gives a shell that isn't half full too little orbital moment, in an f shell by several times, so its orbital and total
  moments here are unreliable
Magnetization: |M| = 1.8339 μB,  M = (-1.2969, -1.2966, -0.0000) μB
E sigma→0 (E₀):  -124256.301726 eV
--- Hubbard shell moments (per corrected site; Tr N in electrons; μ in μ_B) ---
  shell 0 (Yb): Tr N=12.9830  μ_S=(+0.6293, +0.6287, +0.0002)  μ_L=(+0.4184, +0.4080, +0.0014)  μ=(+1.0477, +1.0367, +0.0016)
  shell 1 (Yb): Tr N=12.9811  μ_S=(-0.6312, -0.6306, -0.0001)  μ_L=(-0.4288, -0.4189, -0.0054)  μ=(-1.0599, -1.0495, -0.0055)
  shell 2 (Yb): Tr N=12.9848  μ_S=(-0.6292, -0.6293, +0.0003)  μ_L=(-0.4161, -0.4225, -0.0034)  μ=(-1.0453, -1.0517, -0.0030)
  shell 3 (Yb): Tr N=12.9822  μ_S=(-0.6295, -0.6290, -0.0003)  μ_L=(-0.4122, -0.4109, -0.0002)  μ=(-1.0417, -1.0399, -0.0005)

Our DFT code, high-frequency dielectric response in HSE06, polymorph S42
The run gave no tensor, so it sets no share of exact exchange, and the final method is HSE06+D4.

On the structure relaxed in HSE06+D4, polymorph S42 (50 atoms, P1, 15.081 Å³ an atom). The gaps are between the points of a coarse k-mesh, and so are upper limits
method and order          E (eV)         gap (eV)  net moment (μB)  moments (μB)
HSE06+D4, lowest order    -124228.19013  3.75      0.0              Yb +0.99,-0.99,+0.99,-0.99
HSE06+D4, parallel spins  -124228.19002  3.75      4.0              Yb +0.99,+0.99,+0.99,+0.99

The lowest order's own cell after that relaxation, and its moments over 0.3 μB, polymorph S42
a =   5.3504  -0.0008  -0.0014  (Å; length 5.350)
b =  -0.1180   8.4024  -0.0228  (Å; length 8.403)
c =  -0.2035  -0.6216  16.7754  (Å; length 16.788)
element  fractional position   moment (μB)
Yb       0.7984 0.0192 0.8755  +0.99
Yb       0.3053 0.3876 0.8188  -0.99
Yb       0.7860 0.5013 0.6408  +0.99
Yb       0.7881 0.6674 0.3070  -0.99

Starting structure, polymorph F1 (state F1-SQS), from a relaxation in r²SCAN+rVV10 that didn't meet its tolerances
atoms  volume (Å³ an atom)
50     13.623

Our DFT code, linear response in r²SCAN+U, polymorph F1, in a first state, with U in = Yb 4.0 eV, cell repeated 1×1×1
Crystal: 50 atoms, lattice volume = 681.145 Å³
Yb (atom 46 and its equivalents): n₀ = 12.9789, χ₀ = -0.0098 eV⁻¹, χ = -0.0097 eV⁻¹, U = 1.563 eV
Yb (atom 47 and its equivalents): n₀ = 12.9783, χ₀ = -0.0085 eV⁻¹, χ = -0.0082 eV⁻¹, U = 2.970 eV
Yb (atom 48 and its equivalents): n₀ = 12.9811, χ₀ = -0.0096 eV⁻¹, χ = -0.0095 eV⁻¹, U = 1.779 eV
Yb (atom 49 and its equivalents): n₀ = 12.9805, χ₀ = -0.0097 eV⁻¹, χ = -0.0096 eV⁻¹, U = 1.507 eV

Mean energy of the shell's filled levels (eV), polymorph F1, and the U at which r²SCAN+U meets HSE06: U in + (HSE06 − at U in) / (at U in + 1 − at U in)
element  measured from                      HSE06  at U in  at U in + 1  U (eV)
Yb       the mean of the filled F p levels  0.166  -0.207   -0.754       3.32

Our DFT code, linear response in r²SCAN+U, polymorph F1, in the lowest state of the search below, with U in = Yb 3.32 eV, cell repeated 1×1×1
Crystal: 50 atoms, lattice volume = 681.145 Å³
Yb (atom 46 and its equivalents): n₀ = 12.9809, χ₀ = -0.0119 eV⁻¹, χ = -0.0118 eV⁻¹, U = 0.823 eV
Yb (atom 47 and its equivalents): n₀ = 12.9798, χ₀ = -0.0097 eV⁻¹, χ = -0.0095 eV⁻¹, U = 1.765 eV
Yb (atom 48 and its equivalents): n₀ = 12.9830, χ₀ = -0.0111 eV⁻¹, χ = -0.0110 eV⁻¹, U = 1.019 eV
Yb (atom 49 and its equivalents): n₀ = 12.9824, χ₀ = -0.0113 eV⁻¹, χ = -0.0112 eV⁻¹, U = 0.806 eV

Mean energy of the shell's filled levels (eV), polymorph F1, and the U at which r²SCAN+U meets HSE06: U in + (HSE06 − at U in) / (at U in + 1 − at U in)
element  measured from                      HSE06  at U in  at U in + 1  U (eV)
Yb       the mean of the filled F p levels  0.166  0.171    -0.382       3.33

U by element, polymorph F1. The U used comes from the state before the last search, as the mean over that element's sites, and the last column is how far it moves when recalculated in that search's lowest state
element  U used (eV)  from              change (eV)
Yb       3.32         matched to HSE06  0.01

Occupation-matrix control in r²SCAN+U, polymorph F1, Yb with 13 electrons: 11 of 12 starts converged (its two orbital bases give 11 distinct high-spin fillings), and the lowest 10 are listed.
  
start                                                                                     above lowest (eV an ion)  gap (eV)  moments (μB)
↑ z3 xz2 yz2 z(x2-y2) xyz x(x2-3y2) y(3x2-y2), ↓ z3 xz2 yz2 z(x2-y2) xyz x(x2-3y2)        0.0000                    1.52      Yb |m| 0.98 to 0.99
↑ z3 xz2 yz2 z(x2-y2) xyz x(x2-3y2) y(3x2-y2), ↓ z3 yz2 z(x2-y2) xyz x(x2-3y2) y(3x2-y2)  0.0000                    1.52      Yb |m| 0.98 to 0.99
↑ x3 y3 z3 x(y2-z2) y(z2-x2) z(x2-y2) xyz, ↓ x3 y3 z3 y(z2-x2) z(x2-y2) xyz               0.0000                    1.52      Yb |m| 0.98 to 0.99
↑ x3 y3 z3 x(y2-z2) y(z2-x2) z(x2-y2) xyz, ↓ x3 y3 z3 x(y2-z2) y(z2-x2) z(x2-y2) xyz      0.0000                    1.52      Yb |m| 0.98 to 0.99
↑ x3 y3 z3 x(y2-z2) y(z2-x2) z(x2-y2) xyz, ↓ x3 z3 x(y2-z2) y(z2-x2) z(x2-y2) xyz         0.0007                    1.52      Yb |m| 0.98 to 0.99
↑ x3 y3 z3 x(y2-z2) y(z2-x2) z(x2-y2) xyz, ↓ y3 z3 x(y2-z2) y(z2-x2) z(x2-y2) xyz         0.0007                    1.52      Yb |m| 0.98 to 0.99
↑ x3 y3 z3 x(y2-z2) y(z2-x2) z(x2-y2) xyz, ↓ x3 y3 z3 x(y2-z2) z(x2-y2) xyz               0.0007                    1.52      Yb |m| 0.98 to 0.99
↑ x3 y3 z3 x(y2-z2) y(z2-x2) z(x2-y2) xyz, ↓ x3 y3 x(y2-z2) y(z2-x2) z(x2-y2) xyz         0.0007                    1.52      Yb |m| 0.98 to 0.99
↑ x3 y3 z3 x(y2-z2) y(z2-x2) z(x2-y2) xyz, ↓ x3 y3 z3 x(y2-z2) y(z2-x2) xyz               0.0007                    1.52      Yb |m| 0.98 to 0.99
↑ x3 y3 z3 x(y2-z2) y(z2-x2) z(x2-y2) xyz, ↓ x3 y3 z3 x(y2-z2) y(z2-x2) z(x2-y2)          0.0446                    1.41      Yb |m| 0.98 to 0.99

The routes to the ground state at that U, polymorph F1. Each is named for its start, which the run is free to leave. The fillings tried have the nominal charge's count of electrons, or one within an electron of it. Where none of them beat the state that the search began with, an element's lowest filling is that state's
route                          E (eV)         gap (eV)  moments (μB)
lowest of all                  -124397.51191  1.52      Yb +0.99,+0.99,+0.98,+0.98
each element's lowest filling  -124397.51182  1.518     Yb +0.99,+0.99,+0.98,+0.98
Our code's search              -124397.51191  1.52      Yb +0.99,+0.99,+0.98,+0.98
U-ramping                      not converged            none

Unlike fillings after relaxation of the cell and atoms in r²SCAN+U+D4, polymorph F1. The spin orders are calculated on filling 2
state      atoms  volume (Å³ an atom)  space group  E (eV)         gap (eV)  moments (μB)
filling 1  50     13.908               P1           -124400.08645  1.615     Yb +0.99,+0.99,+0.98,+0.98
filling 2  50     13.906               P1           -124400.08695  1.618     Yb +0.99,+0.99,+0.98,+0.98

The primitive cell to which the supercells and wavevectors below refer, and its spins, polymorph F1
a =   5.2982  -0.0081   0.0065  (Å; length 5.298)
b =   2.5852   8.3269  -0.0001  (Å; length 8.719)
c =   0.0609   1.2905  15.7522  (Å; length 15.805)
element  fractional position   moment (μB)
Yb       0.6174 0.7481 0.5064  +0.99
Yb       0.0087 0.9662 0.6566  +0.99
Yb       0.3617 0.2937 0.7520  +0.98
Yb       0.0255 0.9676 0.1587  +0.98



Orders of polymorph F1 that are left out of that ranking and of the fit
supercell    spins     above parallel (meV a primitive cell)  why
100/010/001  uudd      1.163                                  It lies far off the others' fit, as when an f shell's orbitals turn.
100/010/001  uddd      0.719                                  It lies far off the others' fit, as when an f shell's orbitals turn.
110/020/001  udduduud  0.462                                  It lies far off the others' fit, as when an f shell's orbitals turn.
100/010/001  uuud      0.583                                  It lies far off the others' fit, as when an f shell's orbitals turn.
110/020/001  uuuudddd  0.534                                  It lies far off the others' fit, as when an f shell's orbitals turn.
110/020/001  uduududd  1.297                                  It lies far off the others' fit, as when an f shell's orbitals turn.
101/011/002  udddduuu  -0.708                                 It lies far off the others' fit, as when an f shell's orbitals turn.

Heisenberg fit, E = −Σ J s·s′ over pairs of unit spins within 7.75 Å, polymorph F1: 29 orders, rms energy 0.148 meV, rms miss of an order that is left out 0.148 meV
pair   distance (Å)  pairs a cell  J (meV)         error (meV)
Yb–Yb  4.08–4.08     2             not determined
Yb–Yb  4.13–4.13     1             not determined
Yb–Yb  4.22–4.22     1             not determined
Yb–Yb  5.30–5.30     4             not determined
Yb–Yb  5.68–5.68     1             not determined
Yb–Yb  5.77–5.77     1             not determined
Yb–Yb  5.90–5.90     1             not determined
Yb–Yb  6.21–6.22     2             not determined
Yb–Yb  6.26–6.26     1             not determined
Yb–Yb  6.75–6.75     1             not determined
Yb–Yb  7.25–7.25     1             not determined
Yb–Yb  7.29–7.29     1             not determined
Yb–Yb  7.67–7.67     1             not determined

Our DFT code, HSE06, polymorph F1, the lowest order, run in supercell 100/011/002
Crystal: 100 atoms, lattice volume = 1390.589 Å³
Magnetization: 0.0000 μB (468.0000 up, 468.0000 down)
Absolute magnetization: 8.2175 μB (∫|ρ↑−ρ↓|, with the PAW one-centre terms)
E sigma→0 (E₀):  -248445.182086 eV

Our DFT code, HSE06, polymorph F1, a rival (udddduuu in 100/011/002), run in supercell 100/011/002
Crystal: 100 atoms, lattice volume = 1390.589 Å³
Magnetization: 0.0000 μB (468.0000 up, 468.0000 down)
Absolute magnetization: 8.2133 μB (∫|ρ↑−ρ↓|, with the PAW one-centre terms)
E sigma→0 (E₀):  -248445.182067 eV

That rival above the lowest order, polymorph F1. It is the closest among the orders that fit one supercell with the lowest, kept their moments before the hybrid and differ from it in the fitted pairs' alignments. The hybrid's difference is rounded to a hundredth of a meV
functional  meV a primitive cell
r²SCAN+U    0.019
HSE06       0.010

No Monte Carlo for polymorph F1, as the fit doesn't determine the couplings: it misses an order that is left out by over two fifths of the rms energy
range of the orders' energies, a spin, over k_B (K): 1.84

